# Charges and bonding: CsNa5O3, polymorph S3

Calculated with VASP (r²SCAN+rVV10, r²SCAN and HSE06).

The nominal charges in CsNa5O3 are Cs +1, Na +1 and O -2.

Charges and bonding of CsNa5O3 in polymorph S3
Structure: S3 (P-1), 18 atoms
Method: Bader basins of the density in r²SCAN with rVV10, by critic2

Bader charges (e) and basin volumes (Å³), as each element's mean (± is the change with lighter settings and to HSE06, and at least 0.01)
Cs: +0.67 ± 0.02, nominal charge +1, volume 37.5
Na: +0.81 ± 0.01, nominal charge +1, volume 9.1
O: -1.57 ± 0.01, nominal charge -2, volume 22.0, sites from -1.62 to -1.49
Nominal charges are assumed with the formula, for every polymorph alike, and need not be this structure's oxidation states

Hirshfeld charges (e), as each element's mean
Cs +0.35, Na +0.26, O -0.56

Least density on the line between neighbours (e/Å³), as a mean, with their mean distance and the ELF there
Cs–O: 0.21 at 2.77 Å, ELF 0.11
Na–O: 0.15 at 2.38 Å, ELF 0.03
Cs–Na: 0.04 at 3.30 Å, ELF 0.02
Na–Na: 0.04 at 2.74 Å, ELF 0.02
Cs–Cs: 0.04 at 4.05 Å, ELF 0.02

Range of the smooth density's electrostatic energy at the nuclei, among each element's sites (eV; not core levels: no exchange, correlation or one-centre terms)
Cs 0.00, Na 0.06, O 0.21

Wall time and hardware
Rough PBE steps, only to start the orbitals (for the charges), in VASP at 600 eV, 18 atoms of S3 (P-1), 25 k-points, 80 bands: 90 s on 16 CPU cores (Intel(R) Xeon(R) Processor @ 2.80GHz)
r²SCAN+rVV10, self-consistent (for the charges), in VASP at 600 eV, 18 atoms of S3 (P-1), 25 k-points, 80 bands: 235 s on 16 CPU cores (Intel(R) Xeon(R) Processor @ 2.80GHz)
r²SCAN+rVV10, ELF of converged orbitals (for the charges), in VASP at 600 eV, 18 atoms of S3 (P-1), 25 k-points, 80 bands: 9 s on 16 CPU cores (Intel(R) Xeon(R) Processor @ 2.80GHz)
Rough PBE steps, only to start the orbitals (for the charges' error bars), in VASP at 500 eV, 18 atoms of S3 (P-1), 10 k-points, 79 bands: 38 s on 16 CPU cores (AMD EPYC)
r²SCAN, self-consistent (for the charges' error bars), in VASP at 500 eV, 18 atoms of S3 (P-1), 10 k-points, 79 bands: 71 s on 16 CPU cores (AMD EPYC)
HSE06, self-consistent from converged r²SCAN orbitals (for the charges' error bars), in VASP at 500 eV, 18 atoms of S3 (P-1), 10 k-points, 72 bands: 1094 s on 16 CPU cores (AMD EPYC)
Bader basins in critic2, 18 atoms of S3 (P-1), grid 72×72×384: 5.7 s with 16 CPU threads (Intel(R) Xeon(R) Processor @ 2.80GHz)
Hirshfeld charges in critic2, 18 atoms of S3 (P-1), grid 72×72×384: 43.6 s with 16 CPU threads (Intel(R) Xeon(R) Processor @ 2.80GHz)
